# Adsorption by DFT for S15: RbVPo3

Its self-consistent runs, the preliminary ones and those for corrections included. Energies and band edges depend on the cutoff and k-points, and different programs and functionals share no zero. A gap that is reported also takes in k-points off these meshes. More runs aren't shown, and the results use them
| Program | Functional | Cutoff (eV) | Cell | Å³/atom | k-points | Energy (eV) | Band edges on its mesh (eV) | Pressure (GPa) | Largest force (eV/Å) |
| --- | --- | --- | --- | --- | --- | --- | --- | --- | --- |
| Our DFT code | r2scan+rvv10 (spin) | 500 | Rb2V2Po6 | 33.432 | 9 | −113801.71440 |  | −0.102 | 0.0339 |
| Our DFT code | r2scan+rvv10 (spin) | 500 | Rb2V2Po6 | 33.422 | 20 | −113801.62744 |  | 0.008 | 0.0040 |
| Our DFT code | r2scan+rvv10 (spin) | 500 | Rb2V2Po6 | 33.422 | 40 | −113801.61749 |  | 0.022 | 0.0071 |
| Our DFT code | r2scan+rvv10 (spin) | 500 | Po12V4Rb4 | 90.514 | 11 | −227599.92305 |  | −0.076 | 0.3229 |
| Our DFT code | r2scan+rvv10 (spin) | 500 | Po12V4Rb4 | 90.514 | 11 | −227599.95431 |  | −0.040 | 0.3485 |
| Our DFT code | r2scan+rvv10 (spin) | 500 | Po12V4Rb4 | 90.514 | 4 | −227599.98395 |  | −0.048 | 0.3482 |
| Our DFT code | r2scan+rvv10 (spin) | 500 | Po12V4Rb4 | 90.514 | 4 | −227599.95808 |  | −0.088 | 0.3226 |
| Our DFT code | r2scan+rvv10 (spin) | 500 | Po12V4Rb4 | 90.514 | 7 | −227599.96199 |  | −0.041 | 0.3482 |
| Our DFT code | r2scan+rvv10 (spin) | 500 | Po12V4Rb4 | 90.514 | 14 | −227599.95287 |  | −0.039 | 0.3470 |
| Our DFT code | r2scan+rvv10 (spin) | 500 | Po12V4Rb4 | 90.514 | 7 | −227599.96206 |  | −0.047 | 0.3479 |
| Our DFT code | r2scan+rvv10 (spin) | 500 | Po12V4Rb4 | 90.514 | 7 | −227599.93361 |  | −0.078 | 0.3221 |
| Our DFT code | r2scan+rvv10 (spin) | 500 | Po12V4Rb4 | 90.514 | 14 | −227599.92037 |  | −0.077 | 0.3229 |
| Our DFT code | r2scan+rvv10 (spin) | 500 | Po12V4Rb4 | 90.514 | 7 | −227599.93248 |  | −0.085 | 0.2973 |
| Our DFT code | r2scan+rvv10 | 500 | H2 | 975.000 | 1 | −31.80139 | −10.7587 0.1264 | 0.000 | 0.0089 |
| Our DFT code | r2scan+rvv10 | 500 | O1H2 | 650.000 | 1 | −599.93122 | −7.5152 −0.2824 | −0.000 | 0.0027 |
